# The insertion of one atom for F1-1: LiInAgAuI6

Its self-consistent runs, the preliminary ones and those for corrections included. Energies and band edges depend on the cutoff and k-points, and different programs and functionals share no zero
| Program | Functional | Cutoff (eV) | Cell | Å³/atom | k-points | Energy (eV) | Pressure (GPa) | Largest force (eV/Å) |
| --- | --- | --- | --- | --- | --- | --- | --- | --- |
| VASP | r2scan+rvv10 | 600 | Li2Ag2Au2In2I12H1 | 35.681 | 4 | −494.51326 | 0.286 | 0.4248 |
| VASP | r2scan+rvv10 (spin) | 600 | Li2Ag2Au2In2I12H1 | 35.681 | 4 | −494.57078 | 0.324 | 0.4353 |
| VASP | r2scan+rvv10 (spin) | 600 | Li2Ag2Au2In2I12H1 | 35.681 | 4 | −494.57078 | 0.324 | 0.4358 |
| VASP | r2scan+rvv10 (spin) | 600 | Li2Ag2Au2In2I12H1 | 36.111 | 4 | −494.75058 | 0.002 | 0.0140 |
| VASP | r2scan+rvv10 | 600 | Li2Ag2Au2In2I12H1 | 35.453 | 4 | −494.58346 | 0.214 | 0.4191 |
| VASP | r2scan+rvv10 (spin) | 600 | Li2Ag2Au2In2I12H1 | 35.453 | 4 | −494.61635 | 0.264 | 0.4061 |
| VASP | r2scan+rvv10 (spin) | 600 | Li2Ag2Au2In2I12H1 | 35.453 | 4 | −494.61636 | 0.263 | 0.4064 |
| VASP | r2scan+rvv10 (spin) | 600 | Li2Ag2Au2In2I12H1 | 35.717 | 4 | −494.71770 | 0.009 | 0.0324 |
| VASP | r2scan+rvv10 (spin) | 600 | Li2Ag2Au2In2I12H1 | 36.125 | 4 | −494.75097 | 0.020 | 0.0106 |
| VASP | r2scan+rvv10 (spin) | 600 | Li2Ag2Au2In2I12H1 | 36.125 | 10 | −494.76372 | −0.024 | 0.0113 |
| VASP | r2scan+rvv10 | 600 | Li2Ag2Au2In2I12 | 37.345 | 4 | −492.59756 | −0.018 | 0.0173 |
| VASP | r2scan+rvv10 | 600 | Li2Ag2Au2In2I12 | 37.345 | 10 | −492.60930 | −0.152 | 0.0218 |
| VASP | r2scan+rvv10 (spin) | 600 | Li2Ag2Au2In2I12 | 37.172 | 4 | −492.59908 | −0.017 | 0.0186 |
| VASP | r2scan+rvv10 (spin) | 600 | Li2Ag2Au2In2I12 | 37.080 | 4 | −492.59938 | −0.021 | 0.0164 |
| VASP | r2scan+rvv10 | 600 | Li2Ag2Au2In2I12 | 37.172 | 10 | −492.61086 | −0.082 | 0.0266 |
